# Phonons of MnCN2 in DFT: YMnCNO3

Calculated with VASP (r²SCAN+rVV10) and phonopy.

## The displacements

| Run | Atom | Displacement (Å) | Energy above the undisplaced cell (meV) | Restoring force over displacement (eV/Å²) | Electronic steps |
| --- | --- | --- | --- | --- | --- |
| 1 | Mn 1 | −0.0059 0.0171 0.0085 | 1.56 | 7.564 | 22 |
| 2 | Mn 1 | 0.0155 −0.0090 0.0089 | 1.53 | 7.540 | 23 |
| 3 | C 25 | −0.0059 0.0171 0.0085 | 7.04 | 34.894 | 22 |
| 4 | C 25 | 0.0155 −0.0090 0.0089 | 7.46 | 37.014 | 22 |
| 5 | N 49 | −0.0059 0.0171 0.0085 | 3.97 | 19.754 | 22 |
| 6 | N 49 | 0.0155 −0.0090 0.0089 | 4.19 | 20.903 | 22 |
| 7 | N 49 | 0.0059 −0.0171 −0.0085 | 3.94 | 19.180 | 22 |
| 8 | N 49 | −0.0155 0.0090 −0.0089 | 4.15 | 20.386 | 22 |
| 9 | Mn 1 | 0.0059 −0.0171 −0.0085 | 1.56 | 7.562 | 22 |
| 10 | Mn 1 | −0.0155 0.0090 −0.0089 | 1.53 | 7.562 | 22 |
| 11 | C 25 | 0.0059 −0.0171 −0.0085 | 7.04 | 34.896 | 21 |
| 12 | C 25 | −0.0155 0.0090 −0.0089 | 7.46 | 37.012 | 23 |

## The run that the report quotes

```
DAV:  17    -0.108458725928E+04    0.79422E-03   -0.12686E-04 21200   0.575E-02    0.155E-02
DAV:  18    -0.108458729527E+04   -0.35989E-04   -0.16193E-05 13760   0.244E-02    0.924E-03
DAV:  19    -0.108458734302E+04   -0.47755E-04   -0.41139E-06 11288   0.160E-02    0.688E-03
DAV:  20    -0.108458743781E+04   -0.94782E-04   -0.31321E-06 10728   0.156E-02    0.178E-03
DAV:  21    -0.108458744161E+04   -0.38051E-05   -0.16750E-06 10056   0.128E-02    0.864E-04
DAV:  22    -0.108458744509E+04   -0.34765E-05   -0.13052E-06  9680   0.955E-03    0.632E-04
DAV:  23    -0.108458744438E+04    0.70523E-06   -0.10341E-06  9360   0.958E-03
   1 F= -.10845874E+04 E0= -.10845874E+04  d E =-.241688E-24  mag=   119.9999
```

```
  FREE ENERGIE OF THE ION-ELECTRON SYSTEM (eV)
  ---------------------------------------------------
  free  energy   TOTEN  =     -1084.58744438 eV

  energy  without entropy=    -1084.58744438  energy(sigma->0) =    -1084.58744438
 POSITION                                       TOTAL-FORCE (eV/Angst)
 -----------------------------------------------------------------------------------
     -1.67618     -0.94983      2.37618         0.199880     -0.115401      1.197930
     -4.98201     -0.95879      2.38509        -0.004773      0.000358      0.017214
     -3.32134      3.83515     11.92544        -0.000591     -0.000148     -0.003858
     -6.64268      3.83515     11.92543         0.000494     -0.000751     -0.007243
     -0.00000      5.75273      7.15526         0.000269     -0.000156     -0.001347
     -3.32134      5.75273      7.15526        -0.002673      0.003849      0.017002
     -6.64268      5.75273      7.15526         0.001270     -0.000729      0.018558
     -9.96402      5.75273      7.15526         0.000096      0.000075     -0.000961
     -4.98201      0.95879     11.92544        -0.002026      0.001170     -0.011285
      1.66067      2.87636      7.15526         0.000897     -0.000053     -0.007243
     -1.66067      2.87636      7.15526        -0.000182      0.000591     -0.003867
     -4.98201      2.87636      7.15526         0.000005     -0.000102     -0.000967
     -8.30335      2.87636      7.15526         0.000218     -0.000126     -0.000926
     -1.66067      4.79394      2.38509        -0.000017     -0.000120     -0.000961
      3.32134      0.00000      7.15526        -0.000167      0.000586     -0.003858
      0.00000     -0.00000      7.15526         0.000879     -0.000142     -0.007114
     -3.32134      0.00000      7.15526        -0.002097      0.001211     -0.011488
     -6.64268      0.00000      7.15526         0.000091      0.000046     -0.000967
      0.00000      1.91758      2.38509         0.001266     -0.000735      0.018558
     -3.32134      1.91758      2.38509        -0.002697      0.003955      0.017214
      1.66067     -2.87636      7.15526         0.000235     -0.000136     -0.001128
     -1.66067     -2.87636      7.15526         0.000562     -0.000690     -0.007114
     -4.98201     -2.87636      7.15526        -0.000603     -0.000138     -0.003867
      1.66067     -0.95879      2.38509        -0.004670      0.000391      0.017002
      1.66067     -0.95879      3.61299         0.006043      0.000264     -0.009820
     -1.66067     -0.95879      3.61299        -0.095827      0.055326     -0.550918
     -4.98201     -0.95879      3.61299        -0.008168      0.001012     -0.012208
     -0.00000     -5.75273      8.38317        -0.002637     -0.001391      0.000171
     -6.64268      3.83515     13.15334         0.001026     -0.002763      0.003668
     -0.00000      5.75273      8.38317         0.001316     -0.000760     -0.001359
     -3.32134      5.75273      8.38317         0.002793     -0.005365     -0.009820
     -6.64268      5.75273      8.38317        -0.003610     -0.007285     -0.011750
     -9.96402      5.75273      8.38317        -0.001074     -0.000063     -0.001483
      4.98201      2.87636      8.38317        -0.005360      0.003094      0.010019
      1.66067      2.87636      8.38317         0.002905      0.000493      0.003668
     -1.66067      2.87636      8.38317         0.000291      0.000130      0.000749
     -4.98201      2.87636      8.38317        -0.000669     -0.000214     -0.000927
     -8.30335      2.87636      8.38317        -0.000010      0.000006     -0.000855
     -1.66067      4.79394      3.61299        -0.000483      0.000961     -0.001483
      3.32134      0.00000      8.38317        -0.000114      0.002979      0.000171
     -0.00000      0.00000      8.38317         0.000162      0.000673      0.003007
     -3.32134      0.00000      8.38317         0.000138     -0.000080      0.007289
     -6.64268      0.00000      8.38317        -0.000149      0.000687     -0.000927
     -0.00000      1.91758      3.61299         0.004504      0.006769     -0.011750
     -3.32134      1.91758      3.61299        -0.004961      0.006567     -0.012208
      1.66067     -2.87636      8.38317        -0.000446      0.000258     -0.001226
     -1.66067     -2.87636      8.38317        -0.000502     -0.000477      0.003007
     -4.98201     -2.87636      8.38317         0.000033     -0.000317      0.000749
     -4.98201      8.62909      5.92736        -0.081715      0.047178     -0.573400
      0.00000      3.83515     10.69753         0.006573      0.000030     -0.005679
     -3.32134      3.83515     10.69753         0.000461     -0.000567      0.005184
     -6.64268      3.83515     10.69753        -0.000066     -0.000715      0.007519
      0.00000      5.75273      5.92736         0.000014     -0.000008      0.003325
     -3.32134      5.75273      5.92736        -0.004536      0.006250     -0.007702
     -6.64268      5.75273      5.92736         0.004887      0.006506     -0.007489
     -1.66067      0.95879     10.69753         0.000288      0.000434      0.003519
     -4.98201      0.95879     10.69753         0.000541     -0.000312      0.011435
      1.66067      2.87636      5.92736         0.000586      0.000415      0.007519
     -1.66067      2.87636      5.92736         0.000343      0.002686      0.004582
     -4.98201      2.87636      5.92736         0.000005      0.000782      0.003034
     -8.30335      2.87636      5.92736         0.000360     -0.000208      0.003468
     -3.32134     -1.91758     10.69753        -0.000232     -0.000467      0.003519
      3.32134     -0.00000      5.92736         0.000721     -0.000116      0.005184
      0.00000     -0.00000      5.92736         0.003334      0.000062      0.007888
     -3.32134     -0.00000      5.92736        -0.005077      0.002931      0.014581
     -6.64268     -0.00000      5.92736        -0.000675     -0.000395      0.003034
     -9.96402     -0.00000      5.92736        -0.003190     -0.007485     -0.007489
      4.98201     -2.87636      5.92736         0.003260     -0.005708     -0.005679
      1.66067     -2.87636      5.92736         0.001655     -0.000956      0.002961
     -1.66067     -2.87636      5.92736         0.001613     -0.002918      0.007888
     -4.98201     -2.87636      5.92736        -0.002155     -0.001640      0.004582
      1.66067     -0.95879      1.15718        -0.007681      0.000803     -0.007702
      0.00000      0.00000      0.00000         0.019790      0.012469     -0.013091
      1.66067      4.79394      9.54035        -0.020160      0.011639     -0.023697
     -1.66067      4.79394      9.54035        -0.001345      0.000730     -0.000775
     -4.98201      4.79394      9.54035         0.000354      0.004016     -0.001304
     -8.30335      4.79394      9.54035         0.000334      0.001759     -0.000979
     -1.66067      6.71152      4.77017         0.003208     -0.001852      0.000507
     -4.98201      6.71152      4.77017        -0.000903     -0.023373     -0.013091
     -0.00000      1.91758      9.54035        -0.003279     -0.002347     -0.001388
     -3.32134      1.91758      9.54035         0.001675     -0.001050     -0.002591
     -6.64268      1.91758      9.54035        -0.000395      0.000228     -0.002523
     -0.00000      3.83515      4.77017        -0.001357     -0.001169     -0.000979
     -3.32134      3.83515      4.77017         0.001062     -0.002396      0.000317
     -6.64268      3.83515      4.77017        -0.001342     -0.001185     -0.000815
     -1.66067     -0.95879      9.54035        -0.000549      0.000317     -0.002587
     -4.98201     -0.95879      9.54035         0.001747     -0.000925     -0.002591
      1.66067      0.95879      4.77017        -0.003300     -0.002315     -0.001304
     -1.66067      0.95879      4.77017        -0.001196     -0.023492     -0.013451
     -4.98201      0.95879      4.77017         0.003282     -0.001895      0.000488
     -8.30335      0.95879      4.77017         0.000355      0.001755     -0.000815
     -3.32134     -3.83515      9.54035         0.000393      0.004013     -0.001388
      3.32134     -1.91758      4.77017        -0.001305      0.000800     -0.000775
     -0.00000     -1.91758      4.77017        -0.019604      0.011319     -0.023165
     -3.32134     -1.91758      4.77017         0.019747      0.012782     -0.013451
     -6.64268     -1.91758      4.77017         0.002606      0.000279      0.000317
 -----------------------------------------------------------------------------------
    total drift:                                0.000349     -0.000202      0.000007
```

## Frequencies at the wave vectors that the supercell holds, in THz

(−0.167, 0.167, 0.500): 2.24 3.51 6.02 6.36 6.94 7.35 8.50 10.24 18.98 19.23 38.73 65.24

(−0.042, −0.208, 0.375): 2.66 3.75 5.40 6.53 7.03 7.44 9.52 10.05 19.06 19.46 38.83 63.30

(−0.333, 0.333, 0.000): 3.44 3.64 5.94 6.54 6.99 8.31 9.70 10.51 19.09 19.76 38.97 60.88

(0.125, −0.375, −0.125): 3.61 3.86 6.21 6.48 7.10 8.35 9.69 10.27 19.15 19.71 38.92 61.15

(0.500, 0.500, 0.500): 3.67 3.83 6.12 6.47 7.83 8.21 9.66 11.61 19.19 19.89 38.72 60.74

(0.250, 0.250, −0.250): 3.84 4.82 6.09 6.97 7.76 8.24 10.19 10.37 19.35 19.74 38.91 60.18

(−0.083, −0.417, −0.250): 4.10 4.45 6.21 6.46 8.03 8.46 9.21 11.35 19.20 19.86 38.78 60.83

(0.458, 0.292, −0.125): 4.25 5.27 6.06 6.93 8.04 8.73 9.36 10.92 19.41 19.74 38.78 60.64

Further known sources of error: the phonons' missing dipole–dipole term.
